# Carrier masses: In3Ag3N4O16, polymorph S5

The nominal charges in In3Ag3N4O16 are In +3, Ag +1, N +5 and O -2.

Band edges (VASP, r²SCAN without spin–orbit coupling; interpolated by BoltzTraP2)
| State | Share that it stands for at 300 K | k-points | Valence top (eV) | Conduction bottom (eV) | Gap (eV) | Fit's miss at held-out points (meV) |
| --- | --- | --- | --- | --- | --- | --- |
| S5 | 1.00 | 170 | 2.676 | 4.620 | 1.944 | 0.3 |

Effective masses at 300 K and a net doping of 10¹⁷ per cm³, in mₑ (BoltzTraP2; the conductivity mass is the harmonic mean of three perpendicular axes; k and [u v w], a lattice direction within 8°, refer to the cell that was run, which may be oblique and unlike the conventional one, and directions in round brackets are Cartesian in its frame; ± is the largest change with a tenth of the k-points left out)
| State | Carriers | Edge's character in the run that relaxed the cell | Edge at k | Valleys there, with spin | Band's width (eV) | Conductivity mass | Lightest | Heaviest | Density-of-states mass |
| --- | --- | --- | --- | --- | --- | --- | --- | --- | --- |
| S5 | holes | Ag d 49%, O p 47% | (0, 0, 0) | 2 | 0.10 | 12.6 ± 0.1 | 7.6 along [1 −1 2] | over 30 along (0.89, 0.20, −0.42) | 6.8 |
| S5 | electrons | In s 51%, O s 23%, O p 11% | (0, 0, 0) | 2 | 0.66 | 0.598 ± 0.001 | 0.43 along (0.67, 0.75, 0.02) | 2.3 along [−1 −1 2] | 0.69 |

The undoped crystal, with the gap for atoms at rest widened by 2.49 eV, as the dielectric-dependent hybrid of r²SCAN widens it
| State | T (K) | Gap (eV) | N_c (per cm³) | N_v (per cm³) | Carriers of each kind (per cm³) |
| --- | --- | --- | --- | --- | --- |
| S5 | 300 | 4.43 | 1.4×10¹⁹ | 4.4×10²⁰ | 4.5×10⁻¹⁸ |
| S5 | 600 | 4.43 | 4.4×10¹⁹ | 1.2×10²¹ | 54 |
| S5 | 900 | 4.43 | 8.4×10¹⁹ | 1.9×10²¹ | 1.5×10⁸ |

The doped crystal at 300 K with one time between collisions (none for a conductivity mass over 3, and no Hall factor across an axis with such a mass)
| State | Carriers | Hall factor at 10¹⁷, for a field along the lightest, middle and heaviest axes |
| --- | --- | --- |
| S5 | electrons | 1.01, 1.01, 1.00 |

No mobility from the Boltzmann equation
For holes: The holes' conductivity mass is over 3 electron masses, so they would go only about an atomic spacing between collisions, and band transport doesn't describe them.
For electrons: It would need the static permittivity and the elastic constants of this cell from DFT.

Wall time and hardware
VASP, r²SCAN, the density and the bands at 170 k-points, with their fit; 52 atoms; 17975 s on 16 CPUs (AMD EPYC)
BoltzTraP2, four fits of the bands with their transport sums; 52 atoms; 23 s on 4 CPUs (AMD EPYC)
BoltzTraP2, one fit with the sums for the Hall factor; 52 atoms; 16 s on 16 CPUs (AMD EPYC)
